# Powder patterns and thermal motion: V2CrGeF20, polymorph S168

DFT here is VASP in r²SCAN+rVV10.

The nominal charges in V2CrGeF20 are V +5, Cr +6, Ge +4 and F -1.

Conventional cell of polymorph S168 in DFT, without thermal expansion
| Space group | a (Å) | b | c | α (°) | β | γ |
| --- | --- | --- | --- | --- | --- | --- |
| P1 | 5.379 | 9.261 | 13.748 | 84.5 | 81.5 | 73.4 |

Its highest X-ray peaks from 2θ = 3.1° to 70°, simulated for a wavelength of 1.5406 Å and lines 0.12° wide, each given by the reflection that adds the most at its top, and how far the learned potential's own cell would shift that
| h k l | d (Å) | 2θ (°) | Peak's height (highest = 100) | Shift in 2θ (°) |
| --- | --- | --- | --- | --- |
| 0 1 1 | 7.621 | 11.60 | 77 | −0.28 |
| 0 1 −2 | 5.245 | 16.89 | 92 | −0.23 |
| 1 1 −1 | 4.526 | 19.60 | 65 | −0.15 |
| 0 2 0 | 4.429 | 20.03 | 100 | −0.41 |
| 0 2 −1 | 4.142 | 21.44 | 65 | −0.37 |
| 1 0 3 | 3.623 | 24.55 | 87 | −0.05 |

Mean square displacements in S168 at 300 K, in the learned potential (Å²)
| F | V | Cr | Ge |
| --- | --- | --- | --- |
| 0.0580 | 0.0340 | 0.0286 | 0.0405 |

Limits and warnings
Texture, absorption, anomalous scattering and diffuse scattering are left out.
No thermal expansion could be calculated for S168, so its cell is the static one, and a warm sample's lines would shift.
The neutron pattern is the nuclei's alone, with no magnetic lines.
With the force constants interpolated between the supercell's own wave vectors, S168 has imaginary modes down to 0.27i THz, which are left out of any sum that meets them. At q = (0, 1/5, −1/5) in the conventional cell's reciprocal axes, interpolation gives 0.27i THz, and a supercell that holds that wave vector gives 0.22 THz. So that mode is an artefact of the interpolation.
In S168 52% of the rms force at 300 K isn't harmonic, so its values at that temperature and above are rough.
No separate long-range electric term is added to the phonons, so the splitting of longitudinal from transverse optical modes is missing at Γ and rough near it.
